# Tests for magnetic moments: Cr2SnCl10

The nominal charges in Cr2SnCl10 are Cr +3, Sn +4 and Cl -1.

Our DFT code, spin-polarised r²SCAN+U with U in eV of Cr 3.54, polymorph S1, seeded moments: free atoms (some lines and columns)
Crystal: 26 atoms, lattice volume = 706.937 Å³
Starting moments: Σ|m| = 12 μB on 4 of 26 sites
SCF iter   1: F=-47298.583600 eV  dr2=1.19e1  M=12.000 μB ∫|m|=15.876 μB
SCF iter   2: F=-47303.806847 eV  dr2=4.62e0  M=12.000 μB ∫|m|=15.335 μB
SCF iter   7: F=-47306.107338 eV  dr2=2.18e-2  M=12.000 μB ∫|m|=14.234 μB
SCF iter  12: F=-47306.118152 eV  dr2=1.15e-5  M=12.000 μB ∫|m|=13.998 μB
SCF converged after 12 iterations
Magnetization: 12.0000 μB (118.0000 up, 106.0000 down)
Absolute magnetization: 13.9902 μB (∫|ρ↑−ρ↓|, with the PAW one-centre terms)
E sigma→0 (E₀):  -47306.118152 eV

Our DFT code, spin-polarised r²SCAN+U with U in eV of Cr 3.54, polymorph S1, seeded moments: nominal charges (some lines and columns)
Crystal: 26 atoms, lattice volume = 706.937 Å³
Starting moments: Σ|m| = 11.4 μB on 4 of 26 sites
SCF iter   1: dr2=1.06e1  M=12.000 μB ∫|m|=13.193 μB
SCF iter   2: dr2=4.56e0  M=12.000 μB ∫|m|=13.466 μB
SCF iter  13: F=-47305.798648 eV  dr2=5.30e-1  M=12.000 μB ∫|m|=13.661 μB
SCF iter  24: F=-47306.118159 eV  dr2=3.95e-6  M=12.000 μB ∫|m|=14.010 μB
SCF converged after 24 iterations
Magnetization: 12.0000 μB (118.0000 up, 106.0000 down)
Absolute magnetization: 14.0017 μB (∫|ρ↑−ρ↓|, with the PAW one-centre terms)
E sigma→0 (E₀):  -47306.118159 eV

Our DFT code, spin-polarised r²SCAN+U with U in eV of Cr 3.54, polymorph S1, seeded moments: last state (some lines and columns)
Crystal: 26 atoms, lattice volume = 706.937 Å³
Starting moments: Σ|m| = 12.44 μB on 4 of 26 sites
SCF iter   1: dr2=9.66e0  M=12.000 μB ∫|m|=14.343 μB
SCF iter   2: dr2=4.52e0  M=12.000 μB ∫|m|=14.501 μB
SCF iter   9: dr2=1.08e-4  M=12.000 μB ∫|m|=14.193 μB
SCF iter  16: F=-47306.118160 eV  dr2=1.88e-7  M=12.000 μB ∫|m|=14.008 μB
SCF converged after 16 iterations
Magnetization: 12.0000 μB (118.0000 up, 106.0000 down)
Absolute magnetization: 14.0005 μB (∫|ρ↑−ρ↓|, with the PAW one-centre terms)
E sigma→0 (E₀):  -47306.118160 eV

Our DFT code, spin-polarised r²SCAN+U with U in eV of Cr 3.54, polymorph S3, seeded moments: free atoms (some lines and columns)
Crystal: 52 atoms, lattice volume = 1440.933 Å³
Starting moments: Σ|m| = 24 μB on 8 of 52 sites
SCF iter   1: F=-94596.791184 eV  dr2=2.42e1  M=24.000 μB ∫|m|=31.852 μB
SCF iter   2: F=-94607.679637 eV  dr2=9.18e0  M=24.000 μB ∫|m|=30.695 μB
SCF iter   7: F=-94612.271034 eV  dr2=4.03e-2  M=24.000 μB ∫|m|=28.509 μB
SCF iter  13: F=-94612.292688 eV  dr2=8.41e-6  M=24.000 μB ∫|m|=28.033 μB
SCF converged after 13 iterations
Magnetization: 24.0000 μB (236.0000 up, 212.0000 down)
Absolute magnetization: 28.0169 μB (∫|ρ↑−ρ↓|, with the PAW one-centre terms)
E sigma→0 (E₀):  -94612.292688 eV

Our DFT code, spin-polarised r²SCAN+U with U in eV of Cr 3.54, polymorph S3, seeded moments: nominal charges (some lines and columns)
Crystal: 52 atoms, lattice volume = 1440.933 Å³
Starting moments: Σ|m| = 22.8 μB on 8 of 52 sites
SCF iter   1: dr2=2.14e1  M=24.000 μB ∫|m|=26.412 μB
SCF iter   2: dr2=9.06e0  M=24.000 μB ∫|m|=26.953 μB
SCF iter  13: F=-94611.655458 eV  dr2=1.06e0  M=24.000 μB ∫|m|=27.341 μB
SCF iter  24: F=-94612.292692 eV  dr2=8.01e-6  M=24.000 μB ∫|m|=28.045 μB
SCF converged after 24 iterations
Magnetization: 24.0000 μB (236.0000 up, 212.0000 down)
Absolute magnetization: 28.0291 μB (∫|ρ↑−ρ↓|, with the PAW one-centre terms)
E sigma→0 (E₀):  -94612.292692 eV

Our DFT code, spin-polarised r²SCAN+U with U in eV of Cr 3.54, polymorph S3, seeded moments: last state (some lines and columns)
Crystal: 52 atoms, lattice volume = 1440.933 Å³
Starting moments: Σ|m| = 24.88 μB on 8 of 52 sites
SCF iter   1: dr2=1.94e1  M=24.000 μB ∫|m|=28.735 μB
SCF iter   2: dr2=8.99e0  M=24.000 μB ∫|m|=29.037 μB
SCF iter  10: F=-94612.287712 eV  dr2=6.30e-4  M=24.000 μB ∫|m|=28.389 μB
SCF iter  19: F=-94612.292692 eV  dr2=1.32e-7  M=24.000 μB ∫|m|=28.040 μB
SCF converged after 19 iterations
Magnetization: 24.0000 μB (236.0000 up, 212.0000 down)
Absolute magnetization: 28.0241 μB (∫|ρ↑−ρ↓|, with the PAW one-centre terms)
E sigma→0 (E₀):  -94612.292692 eV

Our DFT code, spin-polarised r²SCAN+U with U in eV of Cr 3.54, polymorph S5, seeded moments: free atoms (some lines and columns)
Crystal: 52 atoms, lattice volume = 1447.181 Å³
Starting moments: Σ|m| = 24 μB on 8 of 52 sites
SCF iter   1: F=-94596.896605 eV  dr2=2.41e1  M=24.000 μB ∫|m|=31.856 μB
SCF iter   2: F=-94607.697559 eV  dr2=9.18e0  M=24.000 μB ∫|m|=30.705 μB
SCF iter   7: F=-94612.282777 eV  dr2=4.04e-2  M=24.000 μB ∫|m|=28.519 μB
SCF iter  13: F=-94612.303741 eV  dr2=8.37e-6  M=24.000 μB ∫|m|=28.044 μB
SCF converged after 13 iterations
Magnetization: 24.0000 μB (236.0000 up, 212.0000 down)
Absolute magnetization: 28.0285 μB (∫|ρ↑−ρ↓|, with the PAW one-centre terms)
E sigma→0 (E₀):  -94612.303741 eV

Our DFT code, spin-polarised r²SCAN+U with U in eV of Cr 3.54, polymorph S5, seeded moments: nominal charges (some lines and columns)
Crystal: 52 atoms, lattice volume = 1447.181 Å³
Starting moments: Σ|m| = 22.8 μB on 8 of 52 sites
SCF iter   1: dr2=2.14e1  M=24.000 μB ∫|m|=26.413 μB
SCF iter   2: dr2=9.06e0  M=24.000 μB ∫|m|=26.961 μB
SCF iter  13: F=-94611.664787 eV  dr2=1.06e0  M=24.000 μB ∫|m|=27.352 μB
SCF iter  24: F=-94612.303745 eV  dr2=7.86e-6  M=24.000 μB ∫|m|=28.057 μB
SCF converged after 24 iterations
Magnetization: 24.0000 μB (236.0000 up, 212.0000 down)
Absolute magnetization: 28.0406 μB (∫|ρ↑−ρ↓|, with the PAW one-centre terms)
E sigma→0 (E₀):  -94612.303745 eV

Our DFT code, spin-polarised r²SCAN+U with U in eV of Cr 3.54, polymorph S5, seeded moments: last state (some lines and columns)
Crystal: 52 atoms, lattice volume = 1447.181 Å³
Starting moments: Σ|m| = 24.88 μB on 8 of 52 sites
SCF iter   1: dr2=1.94e1  M=24.000 μB ∫|m|=28.741 μB
SCF iter   2: dr2=8.99e0  M=24.000 μB ∫|m|=29.048 μB
SCF iter  10: F=-94612.298739 eV  dr2=6.81e-4  M=24.000 μB ∫|m|=28.400 μB
SCF iter  19: F=-94612.303745 eV  dr2=1.44e-7  M=24.000 μB ∫|m|=28.052 μB
SCF converged after 19 iterations
Magnetization: 24.0000 μB (236.0000 up, 212.0000 down)
Absolute magnetization: 28.0357 μB (∫|ρ↑−ρ↓|, with the PAW one-centre terms)
E sigma→0 (E₀):  -94612.303745 eV

Our DFT code, spin-polarised r²SCAN+U with U in eV of Cr 3.54, polymorph S12, seeded moments: free atoms (some lines and columns)
Crystal: 52 atoms, lattice volume = 1442.081 Å³
Starting moments: Σ|m| = 24 μB on 8 of 52 sites
SCF iter   1: F=-94596.814732 eV  dr2=2.42e1  M=24.000 μB ∫|m|=31.832 μB
SCF iter   2: F=-94607.676736 eV  dr2=9.17e0  M=24.000 μB ∫|m|=30.679 μB
SCF iter   7: F=-94612.255952 eV  dr2=4.10e-2  M=24.000 μB ∫|m|=28.482 μB
SCF iter  13: F=-94612.276974 eV  dr2=8.14e-6  M=24.000 μB ∫|m|=28.013 μB
SCF converged after 13 iterations
Magnetization: 24.0000 μB (236.0000 up, 212.0000 down)
Absolute magnetization: 27.9966 μB (∫|ρ↑−ρ↓|, with the PAW one-centre terms)
E sigma→0 (E₀):  -94612.276974 eV

Our DFT code, spin-polarised r²SCAN+U with U in eV of Cr 3.54, polymorph S12, seeded moments: nominal charges (some lines and columns)
Crystal: 52 atoms, lattice volume = 1442.081 Å³
Starting moments: Σ|m| = 22.8 μB on 8 of 52 sites
SCF iter   1: dr2=2.13e1  M=24.000 μB ∫|m|=26.407 μB
SCF iter   2: dr2=9.05e0  M=24.000 μB ∫|m|=26.944 μB
SCF iter  13: F=-94611.638437 eV  dr2=1.06e0  M=24.000 μB ∫|m|=27.325 μB
SCF iter  24: F=-94612.276978 eV  dr2=8.34e-6  M=24.000 μB ∫|m|=28.025 μB
SCF converged after 24 iterations
Magnetization: 24.0000 μB (236.0000 up, 212.0000 down)
Absolute magnetization: 28.0091 μB (∫|ρ↑−ρ↓|, with the PAW one-centre terms)
E sigma→0 (E₀):  -94612.276978 eV

Our DFT code, spin-polarised r²SCAN+U with U in eV of Cr 3.54, polymorph S12, seeded moments: last state (some lines and columns)
Crystal: 52 atoms, lattice volume = 1442.081 Å³
Starting moments: Σ|m| = 24.88 μB on 8 of 52 sites
SCF iter   1: dr2=1.94e1  M=24.000 μB ∫|m|=28.717 μB
SCF iter   2: dr2=8.98e0  M=24.000 μB ∫|m|=29.018 μB
SCF iter   9: dr2=3.69e-4  M=24.000 μB ∫|m|=28.392 μB
SCF iter  17: F=-94612.276979 eV  dr2=2.10e-7  M=24.000 μB ∫|m|=28.022 μB
SCF converged after 17 iterations
Magnetization: 24.0000 μB (236.0000 up, 212.0000 down)
Absolute magnetization: 28.0061 μB (∫|ρ↑−ρ↓|, with the PAW one-centre terms)
E sigma→0 (E₀):  -94612.276979 eV

Our DFT code, spin-polarised r²SCAN+U with U in eV of Cr 3.54, polymorph S13, seeded moments: free atoms (some lines and columns)
Crystal: 52 atoms, lattice volume = 1431.726 Å³
Starting moments: Σ|m| = 24 μB on 8 of 52 sites
SCF iter   1: F=-94596.604771 eV  dr2=2.44e1  M=24.000 μB ∫|m|=31.820 μB
SCF iter   2: F=-94607.619368 eV  dr2=9.24e0  M=24.000 μB ∫|m|=30.670 μB
SCF iter   7: F=-94612.233762 eV  dr2=4.29e-2  M=24.000 μB ∫|m|=28.467 μB
SCF iter  13: F=-94612.255298 eV  dr2=8.71e-6  M=24.000 μB ∫|m|=28.000 μB
SCF converged after 13 iterations
Magnetization: 24.0000 μB (236.0000 up, 212.0000 down)
Absolute magnetization: 27.9839 μB (∫|ρ↑−ρ↓|, with the PAW one-centre terms)
E sigma→0 (E₀):  -94612.255298 eV

Our DFT code, spin-polarised r²SCAN+U with U in eV of Cr 3.54, polymorph S13, seeded moments: nominal charges (some lines and columns)
Crystal: 52 atoms, lattice volume = 1431.726 Å³
Starting moments: Σ|m| = 22.8 μB on 8 of 52 sites
SCF iter   1: dr2=2.14e1  M=24.000 μB ∫|m|=26.396 μB
SCF iter   2: dr2=9.13e0  M=24.000 μB ∫|m|=26.935 μB
SCF iter  13: F=-94611.621661 eV  dr2=1.05e0  M=24.000 μB ∫|m|=27.315 μB
SCF iter  24: F=-94612.255301 eV  dr2=8.63e-6  M=24.000 μB ∫|m|=28.013 μB
SCF converged after 24 iterations
Magnetization: 24.0000 μB (236.0000 up, 212.0000 down)
Absolute magnetization: 27.9969 μB (∫|ρ↑−ρ↓|, with the PAW one-centre terms)
E sigma→0 (E₀):  -94612.255301 eV

Our DFT code, spin-polarised r²SCAN+U with U in eV of Cr 3.54, polymorph S13, seeded moments: last state (some lines and columns)
Crystal: 52 atoms, lattice volume = 1431.726 Å³
Starting moments: Σ|m| = 24.88 μB on 8 of 52 sites
SCF iter   1: dr2=1.96e1  M=24.000 μB ∫|m|=28.707 μB
SCF iter   2: dr2=9.07e0  M=24.000 μB ∫|m|=29.006 μB
SCF iter  10: F=-94612.250386 eV  dr2=4.63e-4  M=24.000 μB ∫|m|=28.358 μB
SCF iter  19: F=-94612.255302 eV  dr2=1.01e-7  M=24.000 μB ∫|m|=28.008 μB
SCF converged after 19 iterations
Magnetization: 24.0000 μB (236.0000 up, 212.0000 down)
Absolute magnetization: 27.9922 μB (∫|ρ↑−ρ↓|, with the PAW one-centre terms)
E sigma→0 (E₀):  -94612.255302 eV

Our DFT code, spin-polarised r²SCAN+U with U in eV of Cr 3.54, polymorph S4, seeded moments: free atoms (some lines and columns)
Crystal: 26 atoms, lattice volume = 706.879 Å³
Starting moments: Σ|m| = 12 μB on 4 of 26 sites
SCF iter   1: F=-47298.408763 eV  dr2=1.21e1  M=12.000 μB ∫|m|=15.904 μB
SCF iter   2: F=-47303.789786 eV  dr2=4.64e0  M=12.000 μB ∫|m|=15.340 μB
SCF iter   7: F=-47306.103959 eV  dr2=2.21e-2  M=12.000 μB ∫|m|=14.239 μB
SCF iter  13: F=-47306.114802 eV  dr2=3.62e-6  M=12.000 μB ∫|m|=14.006 μB
SCF converged after 13 iterations
Magnetization: 12.0000 μB (118.0000 up, 106.0000 down)
Absolute magnetization: 13.9984 μB (∫|ρ↑−ρ↓|, with the PAW one-centre terms)
E sigma→0 (E₀):  -47306.114802 eV

Our DFT code, spin-polarised r²SCAN+U with U in eV of Cr 3.54, polymorph S4, seeded moments: nominal charges (some lines and columns)
Crystal: 26 atoms, lattice volume = 706.879 Å³
Starting moments: Σ|m| = 11.4 μB on 4 of 26 sites
SCF iter   1: dr2=1.07e1  M=12.000 μB ∫|m|=13.196 μB
SCF iter   2: dr2=4.58e0  M=12.000 μB ∫|m|=13.469 μB
SCF iter  13: F=-47305.795092 eV  dr2=5.30e-1  M=12.000 μB ∫|m|=13.664 μB
SCF iter  24: F=-47306.114804 eV  dr2=4.08e-6  M=12.000 μB ∫|m|=14.013 μB
SCF converged after 24 iterations
Magnetization: 12.0000 μB (118.0000 up, 106.0000 down)
Absolute magnetization: 14.0048 μB (∫|ρ↑−ρ↓|, with the PAW one-centre terms)
E sigma→0 (E₀):  -47306.114804 eV

Our DFT code, spin-polarised r²SCAN+U with U in eV of Cr 3.54, polymorph S4, seeded moments: last state (some lines and columns)
Crystal: 26 atoms, lattice volume = 706.879 Å³
Starting moments: Σ|m| = 12.44 μB on 4 of 26 sites
SCF iter   1: dr2=9.72e0  M=12.000 μB ∫|m|=14.353 μB
SCF iter   2: dr2=4.54e0  M=12.000 μB ∫|m|=14.506 μB
SCF iter   9: dr2=1.12e-4  M=12.000 μB ∫|m|=14.196 μB
SCF iter  17: F=-47306.114804 eV  dr2=1.00e-7  M=12.000 μB ∫|m|=14.011 μB
SCF converged after 17 iterations
Magnetization: 12.0000 μB (118.0000 up, 106.0000 down)
Absolute magnetization: 14.0034 μB (∫|ρ↑−ρ↓|, with the PAW one-centre terms)
E sigma→0 (E₀):  -47306.114804 eV

Our DFT code, spin-polarised r²SCAN+U with U in eV of Cr 3.54, polymorph S6, seeded moments: free atoms (some lines and columns)
Crystal: 52 atoms, lattice volume = 1415.047 Å³
Starting moments: Σ|m| = 24 μB on 8 of 52 sites
SCF iter   1: F=-94596.898665 eV  dr2=2.41e1  M=24.000 μB ∫|m|=31.813 μB
SCF iter   2: F=-94607.568727 eV  dr2=9.27e0  M=24.000 μB ∫|m|=30.692 μB
SCF iter   7: F=-94612.191766 eV  dr2=4.32e-2  M=24.000 μB ∫|m|=28.488 μB
SCF iter  13: F=-94612.214186 eV  dr2=7.36e-6  M=24.000 μB ∫|m|=28.023 μB
SCF converged after 13 iterations
Magnetization: 24.0000 μB (236.0000 up, 212.0000 down)
Absolute magnetization: 28.0069 μB (∫|ρ↑−ρ↓|, with the PAW one-centre terms)
E sigma→0 (E₀):  -94612.214186 eV

Our DFT code, spin-polarised r²SCAN+U with U in eV of Cr 3.54, polymorph S6, seeded moments: nominal charges (some lines and columns)
Crystal: 52 atoms, lattice volume = 1415.047 Å³
Starting moments: Σ|m| = 22.8 μB on 8 of 52 sites
SCF iter   1: dr2=2.13e1  M=24.000 μB ∫|m|=26.403 μB
SCF iter   2: dr2=9.13e0  M=24.000 μB ∫|m|=26.944 μB
SCF iter  13: F=-94611.574517 eV  dr2=1.06e0  M=24.000 μB ∫|m|=27.334 μB
SCF iter  24: F=-94612.214189 eV  dr2=8.40e-6  M=24.000 μB ∫|m|=28.036 μB
SCF converged after 24 iterations
Magnetization: 24.0000 μB (236.0000 up, 212.0000 down)
Absolute magnetization: 28.0200 μB (∫|ρ↑−ρ↓|, with the PAW one-centre terms)
E sigma→0 (E₀):  -94612.214189 eV

Our DFT code, spin-polarised r²SCAN+U with U in eV of Cr 3.54, polymorph S6, seeded moments: last state (some lines and columns)
Crystal: 52 atoms, lattice volume = 1415.047 Å³
Starting moments: Σ|m| = 24.88 μB on 8 of 52 sites
SCF iter   1: dr2=1.94e1  M=24.000 μB ∫|m|=28.717 μB
SCF iter   2: dr2=9.07e0  M=24.000 μB ∫|m|=29.025 μB
SCF iter   9: dr2=2.88e-4  M=24.000 μB ∫|m|=28.403 μB
SCF iter  17: F=-94612.214190 eV  dr2=2.14e-7  M=24.000 μB ∫|m|=28.033 μB
SCF converged after 17 iterations
Magnetization: 24.0000 μB (236.0000 up, 212.0000 down)
Absolute magnetization: 28.0168 μB (∫|ρ↑−ρ↓|, with the PAW one-centre terms)
E sigma→0 (E₀):  -94612.214190 eV

Our DFT code, spin-polarised r²SCAN+U with U in eV of Cr 3.54, polymorph S7, seeded moments: free atoms (some lines and columns)
Crystal: 52 atoms, lattice volume = 1430.121 Å³
Starting moments: Σ|m| = 24 μB on 8 of 52 sites
SCF iter   1: F=-94596.840111 eV  dr2=2.42e1  M=24.000 μB ∫|m|=31.805 μB
SCF iter   2: F=-94607.656482 eV  dr2=9.21e0  M=24.000 μB ∫|m|=30.672 μB
SCF iter   7: F=-94612.252296 eV  dr2=4.18e-2  M=24.000 μB ∫|m|=28.465 μB
SCF iter  13: F=-94612.273286 eV  dr2=7.80e-6  M=24.000 μB ∫|m|=28.002 μB
SCF converged after 13 iterations
Magnetization: 24.0000 μB (236.0000 up, 212.0000 down)
Absolute magnetization: 27.9857 μB (∫|ρ↑−ρ↓|, with the PAW one-centre terms)
E sigma→0 (E₀):  -94612.273286 eV

Our DFT code, spin-polarised r²SCAN+U with U in eV of Cr 3.54, polymorph S7, seeded moments: nominal charges (some lines and columns)
Crystal: 52 atoms, lattice volume = 1430.121 Å³
Starting moments: Σ|m| = 22.8 μB on 8 of 52 sites
SCF iter   1: dr2=2.13e1  M=24.000 μB ∫|m|=26.396 μB
SCF iter   2: dr2=9.09e0  M=24.000 μB ∫|m|=26.935 μB
SCF iter  13: F=-94611.636518 eV  dr2=1.05e0  M=24.000 μB ∫|m|=27.316 μB
SCF iter  24: F=-94612.273289 eV  dr2=8.56e-6  M=24.000 μB ∫|m|=28.015 μB
SCF converged after 24 iterations
Magnetization: 24.0000 μB (236.0000 up, 212.0000 down)
Absolute magnetization: 27.9985 μB (∫|ρ↑−ρ↓|, with the PAW one-centre terms)
E sigma→0 (E₀):  -94612.273289 eV

Our DFT code, spin-polarised r²SCAN+U with U in eV of Cr 3.54, polymorph S7, seeded moments: last state (some lines and columns)
Crystal: 52 atoms, lattice volume = 1430.121 Å³
Starting moments: Σ|m| = 24.88 μB on 8 of 52 sites
SCF iter   1: dr2=1.94e1  M=24.000 μB ∫|m|=28.705 μB
SCF iter   2: dr2=9.03e0  M=24.000 μB ∫|m|=29.006 μB
SCF iter   9: dr2=3.87e-4  M=24.000 μB ∫|m|=28.381 μB
SCF iter  17: F=-94612.273290 eV  dr2=2.23e-7  M=24.000 μB ∫|m|=28.011 μB
SCF converged after 17 iterations
Magnetization: 24.0000 μB (236.0000 up, 212.0000 down)
Absolute magnetization: 27.9952 μB (∫|ρ↑−ρ↓|, with the PAW one-centre terms)
E sigma→0 (E₀):  -94612.273290 eV

Our DFT code, spin-polarised r²SCAN+U with U in eV of Cr 3.54, polymorph S8, seeded moments: free atoms (some lines and columns)
Crystal: 52 atoms, lattice volume = 1409.885 Å³
Starting moments: Σ|m| = 24 μB on 8 of 52 sites
SCF iter   1: F=-94596.779116 eV  dr2=2.42e1  M=24.000 μB ∫|m|=31.814 μB
SCF iter   2: F=-94607.526882 eV  dr2=9.28e0  M=24.000 μB ∫|m|=30.685 μB
SCF iter   7: F=-94612.160739 eV  dr2=4.29e-2  M=24.000 μB ∫|m|=28.481 μB
SCF iter  13: F=-94612.182862 eV  dr2=7.15e-6  M=24.000 μB ∫|m|=28.016 μB
SCF converged after 13 iterations
Magnetization: 24.0000 μB (236.0000 up, 212.0000 down)
Absolute magnetization: 28.0002 μB (∫|ρ↑−ρ↓|, with the PAW one-centre terms)
E sigma→0 (E₀):  -94612.182862 eV

Our DFT code, spin-polarised r²SCAN+U with U in eV of Cr 3.54, polymorph S8, seeded moments: nominal charges (some lines and columns)
Crystal: 52 atoms, lattice volume = 1409.885 Å³
Starting moments: Σ|m| = 22.8 μB on 8 of 52 sites
SCF iter   1: dr2=2.13e1  M=24.000 μB ∫|m|=26.400 μB
SCF iter   2: dr2=9.15e0  M=24.000 μB ∫|m|=26.939 μB
SCF iter  13: F=-94611.542976 eV  dr2=1.06e0  M=24.000 μB ∫|m|=27.328 μB
SCF iter  24: F=-94612.182866 eV  dr2=8.33e-6  M=24.000 μB ∫|m|=28.029 μB
SCF converged after 24 iterations
Magnetization: 24.0000 μB (236.0000 up, 212.0000 down)
Absolute magnetization: 28.0132 μB (∫|ρ↑−ρ↓|, with the PAW one-centre terms)
E sigma→0 (E₀):  -94612.182866 eV

Our DFT code, spin-polarised r²SCAN+U with U in eV of Cr 3.54, polymorph S8, seeded moments: last state (some lines and columns)
Crystal: 52 atoms, lattice volume = 1409.885 Å³
Starting moments: Σ|m| = 24.88 μB on 8 of 52 sites
SCF iter   1: dr2=1.94e1  M=24.000 μB ∫|m|=28.715 μB
SCF iter   2: dr2=9.09e0  M=24.000 μB ∫|m|=29.019 μB
SCF iter   9: dr2=2.83e-4  M=24.000 μB ∫|m|=28.396 μB
SCF iter  17: F=-94612.182867 eV  dr2=2.14e-7  M=24.000 μB ∫|m|=28.026 μB
SCF converged after 17 iterations
Magnetization: 24.0000 μB (236.0000 up, 212.0000 down)
Absolute magnetization: 28.0098 μB (∫|ρ↑−ρ↓|, with the PAW one-centre terms)
E sigma→0 (E₀):  -94612.182867 eV
